# A pull to the peak of the stress for F1-1: Ti6Sn2PbBr36

Its self-consistent runs, the preliminary ones and those for corrections included. Energies and band edges depend on the cutoff and k-points, and different programs and functionals share no zero. A gap that is reported also takes in k-points off these meshes
| Program | Functional | Cutoff (eV) | Cell | Å³/atom | k-points | Energy (eV) | Band edges on its mesh (eV) | Pressure (GPa) | Largest force (eV/Å) |
| --- | --- | --- | --- | --- | --- | --- | --- | --- | --- |
| Our DFT code | r2scan+rvv10 | 500 | Pb1Ti6Sn2Br36 | 34.352 | 5 | −139556.12419 | 0.9771 2.9370 | 0.000 | 0.0006 |
| Our DFT code | r2scan+rvv10 | 500 | Pb1Ti6Sn2Br36 | 34.352 | 11 | −139556.12438 | 0.9874 2.9372 | −0.000 | 0.0006 |
| Our DFT code | r2scan+rvv10 | 500 | Pb1Ti6Sn2Br36 | 34.502 | 7 | −139556.11812 | 0.9157 2.8981 | −0.029 | 0.0023 |
| Our DFT code | r2scan+rvv10 | 500 | Pb1Ti6Sn2Br36 | 34.874 | 7 | −139556.11113 | 0.8146 2.7989 | −0.118 | 0.0018 |
| Our DFT code | r2scan+rvv10 | 500 | Pb1Ti6Sn2Br36 | 34.820 | 7 | −139556.11364 | 0.8281 2.8152 | −0.101 | 0.0008 |
| Our DFT code | r2scan+rvv10 | 500 | Pb1Ti6Sn2Br36 | 34.500 | 7 | −139556.11342 | 0.9229 2.8948 | −0.032 | 0.0018 |
| Our DFT code | r2scan+rvv10 | 500 | Pb1Ti6Sn2Br36 | 34.552 | 7 | −139556.11837 | 0.9017 2.8852 | −0.041 | 0.0002 |
| Our DFT code | r2scan+rvv10 | 500 | Pb1Ti6Sn2Br36 | 35.135 | 7 | −139556.04364 | 0.7540 2.7390 | −0.124 | 0.0012 |
| Our DFT code | r2scan+rvv10 | 500 | Pb1Ti6Sn2Br36 | 35.143 | 7 | −139556.04364 | 0.7519 2.7369 | −0.125 | 0.0006 |
| Our DFT code | r2scan+rvv10 | 500 | Pb1Ti6Sn2Br36 | 35.895 | 7 | −139555.86461 | 0.5782 2.5608 | −0.170 | 0.0021 |
| Our DFT code | r2scan+rvv10 | 500 | Pb1Ti6Sn2Br36 | 35.956 | 7 | −139555.86475 | 0.5617 2.5455 | −0.182 | 0.0009 |
| Our DFT code | r2scan+rvv10 | 500 | Pb1Ti6Sn2Br36 | 36.732 | 7 | −139555.64846 | 0.3909 2.3768 | −0.192 | 0.0005 |
| Our DFT code | r2scan+rvv10 | 500 | Pb1Ti6Sn2Br36 | 36.779 | 7 | −139555.64862 | 0.3790 2.3658 | −0.201 | 0.0008 |
| Our DFT code | r2scan+rvv10 | 500 | Pb1Ti6Sn2Br36 | 37.568 | 7 | −139555.42835 | 0.2071 2.2044 | −0.194 | 0.0008 |
| Our DFT code | r2scan+rvv10 | 500 | Pb1Ti6Sn2Br36 | 37.598 | 7 | −139555.42891 | 0.2010 2.1982 | −0.199 | 0.0010 |
| Our DFT code | r2scan+rvv10 | 500 | Pb1Ti6Sn2Br36 | 38.384 | 7 | −139555.22416 | 0.0299 2.0468 | −0.185 | 0.0006 |
| Our DFT code | r2scan+rvv10 | 500 | Pb1Ti6Sn2Br36 | 38.372 | 7 | −139555.22501 | 0.0342 2.0494 | −0.181 | 0.0016 |
| Our DFT code | r2scan+rvv10 | 500 | Pb1Ti6Sn2Br36 | 38.360 | 7 | −139555.22508 | 0.0376 2.0524 | −0.179 | 0.0003 |
| Our DFT code | r2scan+rvv10 | 500 | Pb1Ti6Sn2Br36 | 36.372 | 7 | −139555.75880 | 0.4684 2.4534 | −0.196 | 0.0006 |
